# More states and competing phases in DFT: Li20Zr2Ti

DFT here is VASP in r²SCAN+rVV10.

Li, as DFT relaxed it:
Fm-3m; a 4.363, b 4.363, c 4.363, α 90.0, β 90.0, γ 90.0
Li 4a 0.000 0.000 0.000
Li has 12 neighbours at 3.08 Å.

The relaxation of Li on the coarser k-mesh, printed by the script:
step  energy/eV  volume/Å³  force/(eV/Å)  pressure/GPa  cycles
   1   -4.05911     20.347             0          0.29      10
   2   -4.05971     20.757             0        -0.066      11

VASP's OSZICAR for Li, on the final 13×13×13 k-mesh:
       N       E                     dE             d eps       ncg     rms          rms(c)
DAV:   1    -0.406003555303E+01   -0.40600E+01   -0.12247E-01  2704   0.158E+00    0.852E-01
DAV:   2    -0.406053774118E+01   -0.50219E-03   -0.76905E-04  4144   0.175E-01    0.484E-01
DAV:   3    -0.406145054296E+01   -0.91280E-03   -0.22560E-04  2720   0.142E-01    0.310E-02
DAV:   4    -0.406150132733E+01   -0.50784E-04   -0.24773E-07  4048   0.243E-03    0.153E-02
DAV:   5    -0.406157562817E+01   -0.74301E-04   -0.18883E-06  2976   0.135E-02    0.469E-03
DAV:   6    -0.406156616890E+01    0.94593E-05   -0.63906E-09  2016   0.703E-04    0.182E-03
DAV:   7    -0.406155956210E+01    0.66068E-05   -0.12278E-08  1408   0.112E-03    0.122E-04
DAV:   8    -0.406155979801E+01   -0.23591E-06   -0.17381E-10  1344   0.786E-05
   1 F= -.40615598E+01 E0= -.40599703E+01  d E =-.317901E-02

Zr13Ti2, as DFT relaxed it:
P-1; a 5.872, b 7.959, c 7.977, α 65.5, β 81.2, γ 81.3
Zr 2i 0.297 0.632 0.967
Zr 1a 0.000 0.000 0.000
Zr 2i 0.710 0.031 0.372
Zr 2i 0.902 0.565 0.243
Zr 2i 0.602 0.600 0.598
Zr 2i 0.493 0.833 0.171
Zr 2i 0.197 0.198 0.204
Ti 2i 0.100 0.767 0.433
Zr has 11 or 14 neighbours at 2.82–3.36 Å; Ti has 11 neighbours at 2.82–3.28 Å.

The relaxation of Zr13Ti2 on the coarser k-mesh, printed by the script:
step   energy/eV  volume/Å³  force/(eV/Å)  pressure/GPa  cycles
   1  -345.96175    336.139        0.0896        -0.775      16
   2   -345.9706    333.315        0.0539         0.061      15
   3  -345.97483    333.083        0.0334         0.134      17
   4  -345.97536    333.643        0.0097        -0.047      15

VASP's OSZICAR for Zr13Ti2, on the final 6×5×5 k-mesh:
       N       E                     dE             d eps       ncg     rms          rms(c)
DAV:   1    -0.346817746419E+03   -0.34682E+03   -0.15783E+01 26600   0.229E+01    0.616E+00
DAV:   2    -0.349274725589E+03   -0.24570E+01   -0.18171E+01 29768   0.225E+01    0.169E+01
DAV:   3    -0.345471370401E+03    0.38034E+01   -0.17657E+01 30720   0.272E+01    0.202E+00
DAV:   4    -0.346019906275E+03   -0.54854E+00   -0.27732E+00 26864   0.609E+00    0.107E+00
DAV:   5    -0.346024757532E+03   -0.48513E-02   -0.26545E-01 29840   0.286E+00    0.542E-01
DAV:   6    -0.346023582462E+03    0.11751E-02   -0.42472E-02 28360   0.115E+00    0.372E-01
DAV:   7    -0.346021324924E+03    0.22575E-02   -0.19004E-02 27600   0.737E-01    0.149E-01
DAV:   8    -0.346021386664E+03   -0.61740E-04   -0.56083E-03 30056   0.420E-01    0.108E-01
DAV:   9    -0.346021394494E+03   -0.78302E-05   -0.13147E-03 27300   0.180E-01    0.598E-02
DAV:  10    -0.346021333244E+03    0.61251E-04   -0.72800E-04 28512   0.117E-01    0.266E-02
DAV:  11    -0.346021336414E+03   -0.31702E-05   -0.17427E-04 19692   0.626E-02    0.203E-02
DAV:  12    -0.346021301784E+03    0.34629E-04   -0.83641E-05 21696   0.509E-02    0.392E-03
DAV:  13    -0.346021308276E+03   -0.64913E-05   -0.21411E-05 14836   0.318E-02    0.343E-03
DAV:  14    -0.346021320701E+03   -0.12426E-04   -0.76477E-06 13640   0.228E-02    0.172E-03
DAV:  15    -0.346021325133E+03   -0.44319E-05   -0.39251E-06 13354   0.194E-02
   1 F= -.34602133E+03 E0= -.34598891E+03  d E =-.648371E-01

Zr5Ti, as DFT relaxed it:
P-62m; a 5.528, b 5.528, c 5.047, α 90.0, β 90.0, γ 120.0
Zr 3f 0.680 0.000 0.000
Zr 2d 0.667 0.333 0.500
Ti 1b 0.000 0.000 0.500
Zr has 12 neighbours at 3.06–3.26 Å; Ti has 12 neighbours at 3.08–3.19 Å.

The relaxation of Zr5Ti on the coarser k-mesh, printed by the script:
step   energy/eV  volume/Å³  force/(eV/Å)  pressure/GPa  cycles
   1   -136.3911    135.827        0.1784        -1.617      16
   2  -136.41209     133.43         0.046         0.115      11
   3  -136.41218    133.559        0.0122         0.015      13

VASP's OSZICAR for Zr5Ti, on the final 7×7×7 k-mesh:
       N       E                     dE             d eps       ncg     rms          rms(c)
DAV:   1    -0.137146887280E+03   -0.13715E+03   -0.82665E+00  6160   0.140E+01    0.617E+00
DAV:   2    -0.139460281094E+03   -0.23134E+01   -0.34579E+01  6896   0.315E+01    0.971E+00
DAV:   3    -0.136317134234E+03    0.31431E+01   -0.44149E+00  6704   0.975E+00    0.251E+00
DAV:   4    -0.136411615797E+03   -0.94482E-01   -0.77699E-01  6720   0.525E+00    0.923E-01
DAV:   5    -0.136410212668E+03    0.14031E-02   -0.24927E-01  7152   0.232E+00    0.867E-01
DAV:   6    -0.136399889668E+03    0.10323E-01   -0.89467E-02  6384   0.160E+00    0.249E-01
DAV:   7    -0.136400466004E+03   -0.57634E-03   -0.10938E-02  6816   0.479E-01    0.116E-01
DAV:   8    -0.136400199910E+03    0.26609E-03   -0.18187E-03  6352   0.142E-01    0.337E-02
DAV:   9    -0.136400150883E+03    0.49027E-04   -0.25287E-04  6640   0.764E-02    0.284E-02
DAV:  10    -0.136400147907E+03    0.29767E-05   -0.99513E-05  6816   0.458E-02    0.797E-03
DAV:  11    -0.136400154090E+03   -0.61837E-05   -0.33111E-06  3984   0.652E-03    0.411E-03
DAV:  12    -0.136400155754E+03   -0.16635E-05   -0.15269E-06  3568   0.843E-03
   1 F= -.13640016E+03 E0= -.13639011E+03  d E =-.200882E-01

Zr3Ti, as DFT relaxed it:
P63/mmc; a 6.328, b 6.328, c 5.025, α 90.0, β 90.0, γ 120.0
Zr 6h 0.341 0.170 0.250
Ti 2c 0.667 0.333 0.750
Zr has 12 neighbours at 3.08–3.23 Å; Ti has 12 neighbours at 3.08–3.16 Å.

The relaxation of Zr3Ti on the coarser k-mesh, printed by the script:
step   energy/eV  volume/Å³  force/(eV/Å)  pressure/GPa  cycles
   1   -175.4943    177.221        0.0276        -1.644      18
   2  -175.50905    174.036        0.0267         0.161      12
   3  -175.50964    174.267        0.0081         0.005      14

VASP's OSZICAR for Zr3Ti, on the final 7×6×6 k-mesh:
       N       E                     dE             d eps       ncg     rms          rms(c)
DAV:   1    -0.175806274401E+03   -0.17581E+03   -0.69810E+00  5416   0.210E+01    0.392E+00
DAV:   2    -0.176430960668E+03   -0.62469E+00   -0.53032E+00  6176   0.175E+01    0.828E+00
DAV:   3    -0.175399139071E+03    0.10318E+01   -0.35179E+00  5848   0.154E+01    0.120E+00
DAV:   4    -0.175520926302E+03   -0.12179E+00   -0.59120E-01  5624   0.400E+00    0.241E-01
DAV:   5    -0.175523817754E+03   -0.28915E-02   -0.43989E-02  6288   0.154E+00    0.190E-01
DAV:   6    -0.175523350573E+03    0.46718E-03   -0.82979E-03  5472   0.562E-01    0.101E-01
DAV:   7    -0.175523358403E+03   -0.78302E-05   -0.23708E-03  6104   0.400E-01    0.774E-02
DAV:   8    -0.175523424307E+03   -0.65904E-04   -0.16206E-03  5736   0.255E-01    0.682E-02
DAV:   9    -0.175523243666E+03    0.18064E-03   -0.50991E-04  5888   0.175E-01    0.735E-03
DAV:  10    -0.175523277340E+03   -0.33674E-04   -0.45329E-05  4456   0.515E-02    0.116E-02
DAV:  11    -0.175523274523E+03    0.28168E-05   -0.22508E-05  4200   0.363E-02    0.226E-03
DAV:  12    -0.175523275388E+03   -0.86445E-06   -0.35156E-06  3256   0.251E-02
   1 F= -.17552328E+03 E0= -.17550363E+03  d E =-.392997E-01

ZrTi3, as DFT relaxed it:
P63/mmc; a 6.048, b 6.048, c 4.732, α 90.0, β 90.0, γ 120.0
Zr 2c 0.667 0.333 0.750
Ti 6h 0.320 0.160 0.250
Zr has 12 neighbours at 2.98–3.02 Å; Ti has 12 neighbours at 2.90–3.14 Å.

The relaxation of ZrTi3 on the coarser k-mesh, printed by the script:
step   energy/eV  volume/Å³  force/(eV/Å)  pressure/GPa  cycles
   1  -137.70752    152.623        0.1549        -1.734      27
   2   -137.7338    149.625        0.0807          0.19      17
   3  -137.73551    149.904         0.001         0.014      15

VASP's OSZICAR for ZrTi3, on the final 7×7×7 k-mesh:
       N       E                     dE             d eps       ncg     rms          rms(c)
DAV:   1    -0.137767769915E+03   -0.13777E+03   -0.41616E+00  5760   0.194E+01    0.196E+00
DAV:   2    -0.137739893017E+03    0.27877E-01   -0.61031E-01  6456   0.843E+00    0.829E-01
DAV:   3    -0.137738229819E+03    0.16632E-02   -0.15208E-01  7128   0.341E+00    0.483E-01
DAV:   4    -0.137742017963E+03   -0.37881E-02   -0.66001E-02  6928   0.219E+00    0.132E-01
DAV:   5    -0.137744241338E+03   -0.22234E-02   -0.21465E-02  6912   0.996E-01    0.816E-02
DAV:   6    -0.137745334781E+03   -0.10934E-02   -0.98165E-03  6960   0.571E-01    0.367E-02
DAV:   7    -0.137745738221E+03   -0.40344E-03   -0.48980E-03  7016   0.346E-01    0.194E-02
DAV:   8    -0.137745967733E+03   -0.22951E-03   -0.23506E-03  5408   0.224E-01    0.701E-03
DAV:   9    -0.137746087808E+03   -0.12007E-03   -0.11640E-03  4864   0.138E-01    0.417E-03
DAV:  10    -0.137746151867E+03   -0.64059E-04   -0.58537E-04  4688   0.115E-01    0.225E-03
DAV:  11    -0.137746183192E+03   -0.31325E-04   -0.29804E-04  4264   0.793E-02    0.674E-04
DAV:  12    -0.137746198903E+03   -0.15711E-04   -0.15060E-04  4120   0.576E-02    0.967E-04
DAV:  13    -0.137746206639E+03   -0.77356E-05   -0.77187E-05  4096   0.452E-02    0.953E-04
DAV:  14    -0.137746210626E+03   -0.39869E-05   -0.39219E-05  4096   0.322E-02    0.125E-03
DAV:  15    -0.137746212774E+03   -0.21483E-05   -0.19782E-05  4048   0.283E-02
   1 F= -.13774621E+03 E0= -.13772532E+03  d E =-.417822E-01

Zr2Ti, as DFT relaxed it:
Cmcm; a 9.571, b 5.395, c 4.931, α 90.0, β 90.0, γ 90.0
Zr 8g 0.659 0.319 0.250
Ti 4c 0.000 0.341 0.250
Zr has 12 neighbours at 2.99–3.27 Å; Ti has 12 neighbours at 2.99–3.27 Å.

The relaxation of Zr2Ti on the coarser k-mesh, printed by the script:
step   energy/eV  volume/Å³  force/(eV/Å)  pressure/GPa  cycles
   1  -126.90537    129.606        0.1273        -1.874      14
   2  -126.92615    127.194        0.0912         0.096      11
   3  -126.92591    126.946        0.0525         0.239      12
   4  -126.92848    127.305         0.014        -0.032      13

VASP's OSZICAR for Zr2Ti, on the final 7×7×7 k-mesh:
       N       E                     dE             d eps       ncg     rms          rms(c)
DAV:   1    -0.127837784914E+03   -0.12784E+03   -0.84467E+00 10480   0.283E+01    0.642E+00
DAV:   2    -0.129995224643E+03   -0.21574E+01   -0.18801E+01 11136   0.303E+01    0.147E+01
DAV:   3    -0.126547001209E+03    0.34482E+01   -0.14222E+01 11136   0.302E+01    0.172E+00
DAV:   4    -0.126918555495E+03   -0.37155E+00   -0.11860E+00 11016   0.505E+00    0.685E-01
DAV:   5    -0.126924319462E+03   -0.57640E-02   -0.10879E-01 12024   0.224E+00    0.525E-01
DAV:   6    -0.126921682194E+03    0.26373E-02   -0.28604E-02 11240   0.161E+00    0.169E-01
DAV:   7    -0.126921520600E+03    0.16159E-03   -0.29513E-03 11864   0.341E-01    0.747E-02
DAV:   8    -0.126921528055E+03   -0.74551E-05   -0.94916E-04 11016   0.184E-01    0.295E-02
DAV:   9    -0.126921498665E+03    0.29390E-04   -0.17167E-04 11168   0.888E-02    0.108E-02
DAV:  10    -0.126921493361E+03    0.53045E-05   -0.19378E-05  8680   0.336E-02    0.360E-03
DAV:  11    -0.126921496815E+03   -0.34540E-05   -0.24974E-06  7032   0.290E-02    0.135E-03
DAV:  12    -0.126921502135E+03   -0.53208E-05   -0.11480E-06  5920   0.191E-02    0.106E-03
DAV:  13    -0.126921503037E+03   -0.90121E-06   -0.63320E-07  5704   0.181E-02
   1 F= -.12692150E+03 E0= -.12691042E+03  d E =-.221710E-01

Zr3Ti4, as DFT relaxed it:
P63/m; a 8.164, b 8.164, c 4.805, α 90.0, β 90.0, γ 120.0
Zr 6h 0.462 0.096 0.250
Ti 6h 0.048 0.824 0.250
Ti 2c 0.333 0.667 0.250
Zr has 12 neighbours at 2.97–3.31 Å; Ti has 12 neighbours at 2.89–3.31 Å.

The relaxation of Zr3Ti4 on the coarser k-mesh, printed by the script:
step   energy/eV  volume/Å³  force/(eV/Å)  pressure/GPa  cycles
   1  -264.54555    281.962        0.0921        -1.795      22
   2  -264.57962    276.736        0.0718         0.287      18
   3  -264.58466    277.142        0.0076         0.063      17
   4  -264.58484    277.385         0.004        -0.031      16

VASP's OSZICAR for Zr3Ti4, on the final 7×5×5 k-mesh:
       N       E                     dE             d eps       ncg     rms          rms(c)
DAV:   1    -0.264650545485E+03   -0.26465E+03   -0.84845E+00  6624   0.187E+01    0.263E+00
DAV:   2    -0.264628379467E+03    0.22166E-01   -0.94606E-01  7336   0.877E+00    0.164E+00
DAV:   3    -0.264604884054E+03    0.23495E-01   -0.37876E-01  7624   0.539E+00    0.128E+00
DAV:   4    -0.264593649731E+03    0.11234E-01   -0.20658E-01  7280   0.292E+00    0.690E-01
DAV:   5    -0.264592319729E+03    0.13300E-02   -0.77638E-02  7352   0.192E+00    0.166E-01
DAV:   6    -0.264594782753E+03   -0.24630E-02   -0.24223E-02  7400   0.745E-01    0.121E-01
DAV:   7    -0.264595679817E+03   -0.89706E-03   -0.10446E-02  7096   0.547E-01    0.525E-02
DAV:   8    -0.264596079201E+03   -0.39938E-03   -0.52680E-03  7200   0.251E-01    0.261E-02
DAV:   9    -0.264596359754E+03   -0.28055E-03   -0.27651E-03  5520   0.231E-01    0.727E-03
DAV:  10    -0.264596514059E+03   -0.15430E-03   -0.15117E-03  4912   0.111E-01    0.413E-03
DAV:  11    -0.264596609720E+03   -0.95662E-04   -0.84927E-04  4576   0.107E-01    0.358E-03
DAV:  12    -0.264596659445E+03   -0.49724E-04   -0.48863E-04  4264   0.652E-02    0.120E-03
DAV:  13    -0.264596688476E+03   -0.29031E-04   -0.27837E-04  4160   0.578E-02    0.120E-03
DAV:  14    -0.264596704453E+03   -0.15977E-04   -0.16213E-04  4048   0.380E-02    0.159E-03
DAV:  15    -0.264596715040E+03   -0.10587E-04   -0.93492E-05  4000   0.340E-02    0.145E-03
DAV:  16    -0.264596720745E+03   -0.57047E-05   -0.54355E-05  3784   0.244E-02    0.129E-03
DAV:  17    -0.264596723888E+03   -0.31432E-05   -0.31189E-05  3688   0.211E-02
   1 F= -.26459672E+03 E0= -.26455966E+03  d E =-.741320E-01

Further known sources of error: the mesh of k-points or wave vectors.
